# Tests for magnetic moments: CuBPbBr7

The nominal charges in CuBPbBr7 are Cu +2, B +3, Pb +2 and Br -1.

Our DFT code, spin-polarised r²SCAN+U with U in eV of Cu 3.62, polymorph S41, seeded moments: free atoms (some lines and columns)
Crystal: 20 atoms, lattice volume = 604.511 Å³
Starting moments: Σ|m| = 2.8 μB on 6 of 20 sites
SCF iter   1: F=-69582.533106 eV  dr2=7.13e3  M=0.625 μB ∫|m|=0.654 μB
SCF iter   2: F=-22693.666730 eV  dr2=5.56e4  M=0.017 μB ∫|m|=0.089 μB
SCF iter  11: F=-76529.168755 eV  dr2=9.75e-2  M=2.000 μB ∫|m|=2.182 μB
SCF iter  20: F=-76529.233721 eV  dr2=4.67e-6  M=2.000 μB ∫|m|=2.229 μB
SCF converged after 20 iterations
Magnetization: 2.0000 μB (86.0000 up, 84.0000 down)
Absolute magnetization: 2.1990 μB (∫|ρ↑−ρ↓|, with the PAW one-centre terms)
E sigma→0 (E₀):  -76529.233721 eV

Our DFT code, spin-polarised r²SCAN+U with U in eV of Cu 3.62, polymorph S41, seeded moments: nominal charges (some lines and columns)
Crystal: 20 atoms, lattice volume = 604.511 Å³
Starting moments: Σ|m| = 2.7 μB on 6 of 20 sites
SCF iter   1: dr2=7.13e3  M=0.620 μB ∫|m|=0.647 μB
SCF iter   2: dr2=5.53e4  M=-0.007 μB ∫|m|=0.081 μB
SCF iter  11: F=-76529.070319 eV  dr2=1.35e-1  M=2.000 μB ∫|m|=2.203 μB
SCF iter  21: F=-76529.233721 eV  dr2=2.16e-6  M=2.000 μB ∫|m|=2.229 μB
SCF converged after 21 iterations
Magnetization: 2.0000 μB (86.0000 up, 84.0000 down)
Absolute magnetization: 2.1989 μB (∫|ρ↑−ρ↓|, with the PAW one-centre terms)
E sigma→0 (E₀):  -76529.233721 eV

Our DFT code, spin-polarised r²SCAN+U with U in eV of Cu 3.62, polymorph S41, seeded moments: last state (some lines and columns)
Crystal: 20 atoms, lattice volume = 604.511 Å³
Starting moments: Σ|m| = 1.58 μB on 6 of 20 sites
SCF iter   1: dr2=7.13e3  M=0.510 μB ∫|m|=0.524 μB
SCF iter   2: dr2=5.49e4  M=0.054 μB ∫|m|=0.093 μB
SCF iter  10: F=-76529.191909 eV  dr2=1.19e-1  M=2.000 μB ∫|m|=2.231 μB
SCF iter  18: F=-76529.233722 eV  dr2=3.01e-6  M=2.000 μB ∫|m|=2.229 μB
SCF converged after 18 iterations
Magnetization: 2.0000 μB (86.0000 up, 84.0000 down)
Absolute magnetization: 2.1993 μB (∫|ρ↑−ρ↓|, with the PAW one-centre terms)
E sigma→0 (E₀):  -76529.233722 eV

Our DFT code, spin-polarised r²SCAN+U with U in eV of Cu 3.61, polymorph S1, seeded moments: free atoms (some lines and columns)
Crystal: 20 atoms, lattice volume = 593.379 Å³
Starting moments: Σ|m| = 2.8 μB on 6 of 20 sites
SCF iter   1: F=-76495.278009 eV  dr2=4.49e1  M=0.036 μB ∫|m|=0.217 μB
SCF iter   2: F=-76505.383587 eV  dr2=3.05e1  M=0.058 μB ∫|m|=0.217 μB
SCF iter  11: F=-76529.287081 eV  dr2=6.18e-2  M=2.000 μB ∫|m|=2.219 μB
SCF iter  20: F=-76529.344696 eV  dr2=3.74e-6  M=2.000 μB ∫|m|=2.227 μB
SCF converged after 20 iterations
Magnetization: 2.0000 μB (86.0000 up, 84.0000 down)
Absolute magnetization: 2.1987 μB (∫|ρ↑−ρ↓|, with the PAW one-centre terms)
E sigma→0 (E₀):  -76529.344696 eV

Our DFT code, spin-polarised r²SCAN+U with U in eV of Cu 3.61, polymorph S1, seeded moments: nominal charges (some lines and columns)
Crystal: 20 atoms, lattice volume = 593.379 Å³
Starting moments: Σ|m| = 2.7 μB on 6 of 20 sites
SCF iter   1: dr2=4.48e1  M=0.039 μB ∫|m|=0.214 μB
SCF iter   2: dr2=1.07e1  M=2.000 μB ∫|m|=2.076 μB
SCF iter  12: F=-76529.224231 eV  dr2=3.36e-2  M=2.000 μB ∫|m|=2.211 μB
SCF iter  23: F=-76529.344697 eV  dr2=5.04e-6  M=2.000 μB ∫|m|=2.227 μB
SCF converged after 23 iterations
Magnetization: 2.0000 μB (86.0000 up, 84.0000 down)
Absolute magnetization: 2.1983 μB (∫|ρ↑−ρ↓|, with the PAW one-centre terms)
E sigma→0 (E₀):  -76529.344697 eV

Our DFT code, spin-polarised r²SCAN+U with U in eV of Cu 3.61, polymorph S1, seeded moments: last state (some lines and columns)
Crystal: 20 atoms, lattice volume = 593.379 Å³
Starting moments: Σ|m| = 1.58 μB on 6 of 20 sites
SCF iter   1: dr2=4.49e1  M=0.024 μB ∫|m|=0.132 μB
SCF iter   2: dr2=3.04e1  M=0.049 μB ∫|m|=0.137 μB
SCF iter  11: F=-76529.323825 eV  dr2=3.81e-2  M=2.000 μB ∫|m|=2.215 μB
SCF iter  21: F=-76529.344694 eV  dr2=1.28e-5  M=2.000 μB ∫|m|=2.227 μB
SCF converged after 21 iterations
Magnetization: 2.0000 μB (86.0000 up, 84.0000 down)
Absolute magnetization: 2.1981 μB (∫|ρ↑−ρ↓|, with the PAW one-centre terms)
E sigma→0 (E₀):  -76529.344694 eV

Our DFT code, spin-polarised r²SCAN+U with U in eV of Cu 3.61, polymorph S11, seeded moments: free atoms (some lines and columns)
Crystal: 20 atoms, lattice volume = 605.963 Å³
Starting moments: Σ|m| = 2.82 μB on 6 of 20 sites
SCF iter   1: F=-69577.389787 eV  dr2=7.14e3  M=0.598 μB ∫|m|=0.625 μB
SCF iter   2: F=-22369.451993 eV  dr2=5.59e4  M=0.006 μB ∫|m|=0.085 μB
SCF iter  10: F=-76529.147034 eV  dr2=2.16e-1  M=1.981 μB ∫|m|=2.132 μB
SCF iter  19: F=-76529.267357 eV  dr2=1.24e-5  M=2.000 μB ∫|m|=2.229 μB
SCF converged after 19 iterations
Magnetization: 2.0000 μB (86.0000 up, 84.0000 down)
Absolute magnetization: 2.1993 μB (∫|ρ↑−ρ↓|, with the PAW one-centre terms)
E sigma→0 (E₀):  -76529.267357 eV

Our DFT code, spin-polarised r²SCAN+U with U in eV of Cu 3.61, polymorph S11, seeded moments: nominal charges (some lines and columns)
Crystal: 20 atoms, lattice volume = 605.963 Å³
Starting moments: Σ|m| = 2.72 μB on 6 of 20 sites
SCF iter   1: dr2=7.14e3  M=0.590 μB ∫|m|=0.619 μB
SCF iter   2: dr2=5.59e4  M=-0.000 μB ∫|m|=0.070 μB
SCF iter  12: F=-76529.203748 eV  dr2=3.27e-2  M=2.000 μB ∫|m|=2.212 μB
SCF iter  22: F=-76529.267360 eV  dr2=4.18e-6  M=2.000 μB ∫|m|=2.229 μB
SCF converged after 22 iterations
Magnetization: 2.0000 μB (86.0000 up, 84.0000 down)
Absolute magnetization: 2.1990 μB (∫|ρ↑−ρ↓|, with the PAW one-centre terms)
E sigma→0 (E₀):  -76529.267360 eV

Our DFT code, spin-polarised r²SCAN+U with U in eV of Cu 3.61, polymorph S11, seeded moments: last state (some lines and columns)
Crystal: 20 atoms, lattice volume = 605.963 Å³
Starting moments: Σ|m| = 1.58 μB on 6 of 20 sites
SCF iter   1: dr2=7.13e3  M=0.442 μB ∫|m|=0.455 μB
SCF iter   2: dr2=3.85e2  M=0.148 μB ∫|m|=0.170 μB
SCF iter  16: F=-76529.003151 eV  dr2=5.09e-1  M=1.947 μB ∫|m|=2.124 μB
SCF iter  30: F=-76529.267354 eV  dr2=9.77e-6  M=2.000 μB ∫|m|=2.229 μB
SCF converged after 30 iterations
Magnetization: 2.0000 μB (86.0000 up, 84.0000 down)
Absolute magnetization: 2.1988 μB (∫|ρ↑−ρ↓|, with the PAW one-centre terms)
E sigma→0 (E₀):  -76529.267354 eV

Our DFT code, spin-polarised r²SCAN+U with U in eV of Cu 3.6, polymorph S13, seeded moments: free atoms (some lines and columns)
Crystal: 20 atoms, lattice volume = 606.328 Å³
Starting moments: Σ|m| = 2.8 μB on 6 of 20 sites
SCF iter   1: F=-69490.143794 eV  dr2=7.22e3  M=0.523 μB ∫|m|=0.558 μB
SCF iter   2: F=-21297.648829 eV  dr2=5.71e4  M=-0.007 μB ∫|m|=0.069 μB
SCF iter  11: F=-76529.104485 eV  dr2=2.11e-1  M=1.834 μB ∫|m|=1.988 μB
SCF iter  20: F=-76529.263172 eV  dr2=1.45e-5  M=2.000 μB ∫|m|=2.228 μB
SCF converged after 20 iterations
Magnetization: 2.0000 μB (86.0000 up, 84.0000 down)
Absolute magnetization: 2.1986 μB (∫|ρ↑−ρ↓|, with the PAW one-centre terms)
E sigma→0 (E₀):  -76529.263172 eV

Our DFT code, spin-polarised r²SCAN+U with U in eV of Cu 3.6, polymorph S13, seeded moments: nominal charges (some lines and columns)
Crystal: 20 atoms, lattice volume = 606.328 Å³
Starting moments: Σ|m| = 2.7 μB on 6 of 20 sites
SCF iter   1: dr2=7.23e3  M=0.513 μB ∫|m|=0.550 μB
SCF iter   2: dr2=5.69e4  M=0.022 μB ∫|m|=0.079 μB
SCF iter  11: F=-76529.170811 eV  dr2=1.12e-1  M=2.000 μB ∫|m|=2.213 μB
SCF iter  20: F=-76529.263175 eV  dr2=5.50e-6  M=2.000 μB ∫|m|=2.229 μB
SCF converged after 20 iterations
Magnetization: 2.0000 μB (86.0000 up, 84.0000 down)
Absolute magnetization: 2.1988 μB (∫|ρ↑−ρ↓|, with the PAW one-centre terms)
E sigma→0 (E₀):  -76529.263175 eV

Our DFT code, spin-polarised r²SCAN+U with U in eV of Cu 3.6, polymorph S13, seeded moments: last state (some lines and columns)
Crystal: 20 atoms, lattice volume = 606.328 Å³
Starting moments: Σ|m| = 1.59 μB on 6 of 20 sites
SCF iter   1: dr2=7.24e3  M=0.367 μB ∫|m|=0.385 μB
SCF iter   2: dr2=5.64e4  M=0.038 μB ∫|m|=0.097 μB
SCF iter  10: F=-76529.187183 eV  dr2=9.94e-2  M=2.000 μB ∫|m|=2.200 μB
SCF iter  19: F=-76529.263176 eV  dr2=3.60e-6  M=2.000 μB ∫|m|=2.229 μB
SCF converged after 19 iterations
Magnetization: 2.0000 μB (86.0000 up, 84.0000 down)
Absolute magnetization: 2.1989 μB (∫|ρ↑−ρ↓|, with the PAW one-centre terms)
E sigma→0 (E₀):  -76529.263176 eV

Our DFT code, spin-polarised r²SCAN+U with U in eV of Cu 3.61, polymorph S2, seeded moments: free atoms (some lines and columns)
Crystal: 60 atoms, lattice volume = 1792.169 Å³
Starting moments: Σ|m| = 8.4 μB on 18 of 60 sites
SCF iter   1: F=-229485.652011 eV  dr2=1.35e2  M=0.093 μB ∫|m|=0.647 μB
SCF iter   2: F=-229516.032323 eV  dr2=9.17e1  M=0.151 μB ∫|m|=0.636 μB
SCF iter  11: F=-229587.611632 eV  dr2=5.90e-1  M=6.000 μB ∫|m|=6.563 μB
SCF iter  20: F=-229588.051219 eV  dr2=2.92e-5  M=6.000 μB ∫|m|=6.683 μB
SCF converged after 20 iterations
Magnetization: 6.0000 μB (258.0000 up, 252.0000 down)
Absolute magnetization: 6.5965 μB (∫|ρ↑−ρ↓|, with the PAW one-centre terms)
E sigma→0 (E₀):  -229588.051219 eV

Our DFT code, spin-polarised r²SCAN+U with U in eV of Cu 3.61, polymorph S2, seeded moments: nominal charges (some lines and columns)
Crystal: 60 atoms, lattice volume = 1792.169 Å³
Starting moments: Σ|m| = 8.1 μB on 18 of 60 sites
SCF iter   1: dr2=1.35e2  M=0.100 μB ∫|m|=0.638 μB
SCF iter   2: dr2=3.19e1  M=5.996 μB ∫|m|=6.226 μB
SCF iter  12: F=-229587.624117 eV  dr2=1.61e-1  M=6.000 μB ∫|m|=6.628 μB
SCF iter  23: F=-229588.051241 eV  dr2=1.89e-5  M=6.000 μB ∫|m|=6.683 μB
SCF converged after 23 iterations
Magnetization: 6.0000 μB (258.0000 up, 252.0000 down)
Absolute magnetization: 6.5971 μB (∫|ρ↑−ρ↓|, with the PAW one-centre terms)
E sigma→0 (E₀):  -229588.051241 eV

Our DFT code, spin-polarised r²SCAN+U with U in eV of Cu 3.61, polymorph S2, seeded moments: last state (some lines and columns)
Crystal: 60 atoms, lattice volume = 1792.169 Å³
Starting moments: Σ|m| = 4.72 μB on 18 of 60 sites
SCF iter   1: dr2=1.35e2  M=0.064 μB ∫|m|=0.398 μB
SCF iter   2: dr2=9.14e1  M=0.130 μB ∫|m|=0.398 μB
SCF iter  10: F=-229587.904916 eV  dr2=2.47e-1  M=6.000 μB ∫|m|=6.647 μB
SCF iter  18: F=-229588.051241 eV  dr2=6.27e-6  M=6.000 μB ∫|m|=6.683 μB
SCF converged after 18 iterations
Magnetization: 6.0000 μB (258.0000 up, 252.0000 down)
Absolute magnetization: 6.5972 μB (∫|ρ↑−ρ↓|, with the PAW one-centre terms)
E sigma→0 (E₀):  -229588.051241 eV

Our DFT code, spin-polarised r²SCAN+U with U in eV of Cu 3.8, polymorph S3, seeded moments: free atoms (some lines and columns)
Crystal: 20 atoms, lattice volume = 572.959 Å³
Starting moments: Σ|m| = 2.46 μB on 4 of 20 sites
SCF iter   1: F=-76497.692996 eV  dr2=3.99e1  M=0.072 μB ∫|m|=0.230 μB
SCF iter   2: F=-76521.433972 eV  dr2=1.21e1  M=1.303 μB ∫|m|=1.374 μB
SCF iter  12: F=-76529.155032 eV  dr2=1.07e-1  M=2.000 μB ∫|m|=2.249 μB
SCF iter  22: F=-76529.207378 eV  dr2=1.45e-5  M=2.000 μB ∫|m|=2.246 μB
SCF converged after 22 iterations
Magnetization: 2.0000 μB (86.0000 up, 84.0000 down)
Absolute magnetization: 2.2161 μB (∫|ρ↑−ρ↓|, with the PAW one-centre terms)
E sigma→0 (E₀):  -76529.207378 eV

Our DFT code, spin-polarised r²SCAN+U with U in eV of Cu 3.8, polymorph S3, seeded moments: nominal charges (some lines and columns)
Crystal: 20 atoms, lattice volume = 572.959 Å³
Starting moments: Σ|m| = 2.36 μB on 4 of 20 sites
SCF iter   1: dr2=2.41e1  M=1.305 μB ∫|m|=1.385 μB
SCF iter   2: dr2=9.49e0  M=2.000 μB ∫|m|=2.100 μB
SCF iter  13: F=-76528.991373 eV  dr2=3.37e-1  M=2.000 μB ∫|m|=2.217 μB
SCF iter  25: F=-76529.207379 eV  dr2=2.76e-6  M=2.000 μB ∫|m|=2.246 μB
SCF converged after 25 iterations
Magnetization: 2.0000 μB (86.0000 up, 84.0000 down)
Absolute magnetization: 2.2162 μB (∫|ρ↑−ρ↓|, with the PAW one-centre terms)
E sigma→0 (E₀):  -76529.207379 eV

Our DFT code, spin-polarised r²SCAN+U with U in eV of Cu 3.8, polymorph S3, seeded moments: last state (some lines and columns)
Crystal: 20 atoms, lattice volume = 572.959 Å³
Starting moments: Σ|m| = 1.22 μB on 4 of 20 sites
SCF iter   1: dr2=3.99e1  M=0.055 μB ∫|m|=0.131 μB
SCF iter   2: dr2=1.04e1  M=1.855 μB ∫|m|=1.898 μB
SCF iter   8: dr2=1.36e-1  M=2.000 μB ∫|m|=2.229 μB
SCF iter  15: F=-76529.207377 eV  dr2=9.20e-6  M=2.000 μB ∫|m|=2.246 μB
SCF converged after 15 iterations
Magnetization: 2.0000 μB (86.0000 up, 84.0000 down)
Absolute magnetization: 2.2163 μB (∫|ρ↑−ρ↓|, with the PAW one-centre terms)
E sigma→0 (E₀):  -76529.207377 eV

Our DFT code, spin-polarised r²SCAN+U with U in eV of Cu 3.57, polymorph S5, seeded moments: free atoms (some lines and columns)
Crystal: 60 atoms, lattice volume = 1860.645 Å³
Starting moments: Σ|m| = 8.42 μB on 18 of 60 sites
SCF iter   1: F=-210772.915239 eV  dr2=1.93e4  M=1.826 μB ∫|m|=2.078 μB
SCF iter   2: F=-224201.612361 eV  dr2=5.60e3  M=-0.012 μB ∫|m|=0.669 μB
SCF iter  13: F=-229587.672550 eV  dr2=1.17e0  M=5.999 μB ∫|m|=6.750 μB
SCF iter  24: F=-229588.323777 eV  dr2=3.90e-5  M=6.000 μB ∫|m|=6.693 μB
SCF converged after 24 iterations
Magnetization: 6.0000 μB (258.0000 up, 252.0000 down)
Absolute magnetization: 6.6046 μB (∫|ρ↑−ρ↓|, with the PAW one-centre terms)
E sigma→0 (E₀):  -229588.323777 eV

Our DFT code, spin-polarised r²SCAN+U with U in eV of Cu 3.57, polymorph S5, seeded moments: nominal charges (some lines and columns)
Crystal: 60 atoms, lattice volume = 1860.645 Å³
Starting moments: Σ|m| = 8.12 μB on 18 of 60 sites
SCF iter   1: dr2=1.93e4  M=1.793 μB ∫|m|=2.043 μB
SCF iter   2: dr2=5.60e3  M=-0.012 μB ∫|m|=0.683 μB
SCF iter  19: F=-229522.875514 eV  dr2=7.36e1  M=2.943 μB ∫|m|=3.854 μB
SCF iter  37: F=-229588.323775 eV  dr2=5.15e-5  M=6.000 μB ∫|m|=6.694 μB
SCF converged after 37 iterations
Magnetization: 6.0000 μB (258.0000 up, 252.0000 down)
Absolute magnetization: 6.6056 μB (∫|ρ↑−ρ↓|, with the PAW one-centre terms)
E sigma→0 (E₀):  -229588.323775 eV

Our DFT code, spin-polarised r²SCAN+U with U in eV of Cu 3.57, polymorph S5, seeded moments: last state (some lines and columns)
Crystal: 60 atoms, lattice volume = 1860.645 Å³
Starting moments: Σ|m| = 4.78 μB on 18 of 60 sites
SCF iter   1: dr2=1.93e4  M=1.195 μB ∫|m|=1.391 μB
SCF iter   2: dr2=5.60e3  M=-0.017 μB ∫|m|=0.388 μB
SCF iter  15: F=-229587.180156 eV  dr2=2.23e0  M=6.000 μB ∫|m|=6.785 μB
SCF iter  29: F=-229588.323785 eV  dr2=1.43e-5  M=6.000 μB ∫|m|=6.694 μB
SCF converged after 29 iterations
Magnetization: 6.0000 μB (258.0000 up, 252.0000 down)
Absolute magnetization: 6.6048 μB (∫|ρ↑−ρ↓|, with the PAW one-centre terms)
E sigma→0 (E₀):  -229588.323785 eV

Our DFT code, spin-polarised r²SCAN+U with U in eV of Cu 3.61, polymorph S50, seeded moments: free atoms (some lines and columns)
Crystal: 40 atoms, lattice volume = 1217.688 Å³
Starting moments: Σ|m| = 5.61 μB on 12 of 40 sites
SCF iter   1: F=-138841.524148 eV  dr2=1.46e4  M=0.685 μB ∫|m|=0.853 μB
SCF iter   2: F=-42626.180855 eV  dr2=1.14e5  M=-0.003 μB ∫|m|=0.211 μB
SCF iter  11: F=-153058.252181 eV  dr2=4.51e-1  M=4.000 μB ∫|m|=4.364 μB
SCF iter  20: F=-153058.480649 eV  dr2=2.21e-5  M=4.000 μB ∫|m|=4.457 μB
SCF converged after 20 iterations
Magnetization: 4.0000 μB (172.0000 up, 168.0000 down)
Absolute magnetization: 4.3976 μB (∫|ρ↑−ρ↓|, with the PAW one-centre terms)
E sigma→0 (E₀):  -153058.480649 eV

Our DFT code, spin-polarised r²SCAN+U with U in eV of Cu 3.61, polymorph S50, seeded moments: nominal charges (some lines and columns)
Crystal: 40 atoms, lattice volume = 1217.688 Å³
Starting moments: Σ|m| = 5.41 μB on 12 of 40 sites
SCF iter   1: dr2=1.46e4  M=0.671 μB ∫|m|=0.836 μB
SCF iter   2: dr2=1.14e5  M=-0.030 μB ∫|m|=0.260 μB
SCF iter  12: F=-153058.339726 eV  dr2=6.65e-2  M=4.000 μB ∫|m|=4.425 μB
SCF iter  23: F=-153058.480653 eV  dr2=3.23e-5  M=4.000 μB ∫|m|=4.457 μB
SCF converged after 23 iterations
Magnetization: 4.0000 μB (172.0000 up, 168.0000 down)
Absolute magnetization: 4.3978 μB (∫|ρ↑−ρ↓|, with the PAW one-centre terms)
E sigma→0 (E₀):  -153058.480653 eV

Our DFT code, spin-polarised r²SCAN+U with U in eV of Cu 3.61, polymorph S50, seeded moments: last state (some lines and columns)
Crystal: 40 atoms, lattice volume = 1217.688 Å³
Starting moments: Σ|m| = 3.16 μB on 12 of 40 sites
SCF iter   1: dr2=1.46e4  M=0.488 μB ∫|m|=0.617 μB
SCF iter   2: dr2=2.88e3  M=0.311 μB ∫|m|=0.384 μB
SCF iter  15: F=-153058.158691 eV  dr2=5.43e-1  M=3.999 μB ∫|m|=4.468 μB
SCF iter  28: F=-153058.480657 eV  dr2=3.62e-6  M=4.000 μB ∫|m|=4.458 μB
SCF converged after 28 iterations
Magnetization: 4.0000 μB (172.0000 up, 168.0000 down)
Absolute magnetization: 4.3982 μB (∫|ρ↑−ρ↓|, with the PAW one-centre terms)
E sigma→0 (E₀):  -153058.480657 eV

Our DFT code, spin-polarised r²SCAN+U with U in eV of Cu 3.61, polymorph S6, seeded moments: free atoms (some lines and columns)
Crystal: 20 atoms, lattice volume = 604.366 Å³
Starting moments: Σ|m| = 2.81 μB on 6 of 20 sites
SCF iter   1: F=-69565.095067 eV  dr2=7.15e3  M=0.483 μB ∫|m|=0.518 μB
SCF iter   2: F=-76243.908162 eV  dr2=3.14e2  M=0.016 μB ∫|m|=0.225 μB
SCF iter   9: F=-76528.958186 eV  dr2=6.89e-1  M=1.823 μB ∫|m|=1.937 μB
SCF iter  17: F=-76529.260936 eV  dr2=5.90e-6  M=2.000 μB ∫|m|=2.229 μB
SCF converged after 17 iterations
Magnetization: 2.0000 μB (86.0000 up, 84.0000 down)
Absolute magnetization: 2.1988 μB (∫|ρ↑−ρ↓|, with the PAW one-centre terms)
E sigma→0 (E₀):  -76529.260936 eV

Our DFT code, spin-polarised r²SCAN+U with U in eV of Cu 3.61, polymorph S6, seeded moments: nominal charges (some lines and columns)
Crystal: 20 atoms, lattice volume = 604.366 Å³
Starting moments: Σ|m| = 2.71 μB on 6 of 20 sites
SCF iter   1: dr2=7.15e3  M=0.470 μB ∫|m|=0.503 μB
SCF iter   2: dr2=3.35e2  M=0.132 μB ∫|m|=0.238 μB
SCF iter  12: F=-76529.178750 eV  dr2=1.33e-1  M=2.000 μB ∫|m|=2.179 μB
SCF iter  22: F=-76529.260936 eV  dr2=8.10e-6  M=2.000 μB ∫|m|=2.228 μB
SCF converged after 22 iterations
Magnetization: 2.0000 μB (86.0000 up, 84.0000 down)
Absolute magnetization: 2.1986 μB (∫|ρ↑−ρ↓|, with the PAW one-centre terms)
E sigma→0 (E₀):  -76529.260936 eV

Our DFT code, spin-polarised r²SCAN+U with U in eV of Cu 3.61, polymorph S6, seeded moments: last state (some lines and columns)
Crystal: 20 atoms, lattice volume = 604.366 Å³
Starting moments: Σ|m| = 1.58 μB on 6 of 20 sites
SCF iter   1: dr2=7.15e3  M=0.293 μB ∫|m|=0.317 μB
SCF iter   2: dr2=6.32e2  M=0.404 μB ∫|m|=0.416 μB
SCF iter  12: F=-76529.191365 eV  dr2=1.47e-1  M=2.000 μB ∫|m|=2.184 μB
SCF iter  22: F=-76529.260936 eV  dr2=3.06e-6  M=2.000 μB ∫|m|=2.228 μB
SCF converged after 22 iterations
Magnetization: 2.0000 μB (86.0000 up, 84.0000 down)
Absolute magnetization: 2.1987 μB (∫|ρ↑−ρ↓|, with the PAW one-centre terms)
E sigma→0 (E₀):  -76529.260936 eV

Our DFT code, spin-polarised r²SCAN+U with U in eV of Cu 3.6, polymorph S7, seeded moments: free atoms (some lines and columns)
Crystal: 20 atoms, lattice volume = 606.522 Å³
Starting moments: Σ|m| = 2.8 μB on 6 of 20 sites
SCF iter   1: F=-69440.355559 eV  dr2=7.28e3  M=0.529 μB ∫|m|=0.555 μB
SCF iter   2: F=-20893.092478 eV  dr2=5.75e4  M=-0.012 μB ∫|m|=0.068 μB
SCF iter  11: F=-76529.134855 eV  dr2=1.74e-1  M=1.923 μB ∫|m|=2.080 μB
SCF iter  20: F=-76529.261812 eV  dr2=1.25e-5  M=2.000 μB ∫|m|=2.229 μB
SCF converged after 20 iterations
Magnetization: 2.0000 μB (86.0000 up, 84.0000 down)
Absolute magnetization: 2.1995 μB (∫|ρ↑−ρ↓|, with the PAW one-centre terms)
E sigma→0 (E₀):  -76529.261812 eV

Our DFT code, spin-polarised r²SCAN+U with U in eV of Cu 3.6, polymorph S7, seeded moments: nominal charges (some lines and columns)
Crystal: 20 atoms, lattice volume = 606.522 Å³
Starting moments: Σ|m| = 2.7 μB on 6 of 20 sites
SCF iter   1: dr2=7.28e3  M=0.519 μB ∫|m|=0.548 μB
SCF iter   2: dr2=5.74e4  M=-0.010 μB ∫|m|=0.071 μB
SCF iter  10: F=-76529.089379 eV  dr2=1.89e-1  M=2.000 μB ∫|m|=2.201 μB
SCF iter  18: F=-76529.261812 eV  dr2=1.06e-5  M=2.000 μB ∫|m|=2.229 μB
SCF converged after 18 iterations
Magnetization: 2.0000 μB (86.0000 up, 84.0000 down)
Absolute magnetization: 2.1992 μB (∫|ρ↑−ρ↓|, with the PAW one-centre terms)
E sigma→0 (E₀):  -76529.261812 eV

Our DFT code, spin-polarised r²SCAN+U with U in eV of Cu 3.6, polymorph S7, seeded moments: last state (some lines and columns)
Crystal: 20 atoms, lattice volume = 606.522 Å³
Starting moments: Σ|m| = 1.59 μB on 6 of 20 sites
SCF iter   1: dr2=7.29e3  M=0.377 μB ∫|m|=0.391 μB
SCF iter   2: dr2=5.70e4  M=-0.003 μB ∫|m|=0.059 μB
SCF iter  10: F=-76529.228472 eV  dr2=4.80e-2  M=2.000 μB ∫|m|=2.191 μB
SCF iter  19: F=-76529.261814 eV  dr2=2.33e-6  M=2.000 μB ∫|m|=2.229 μB
SCF converged after 19 iterations
Magnetization: 2.0000 μB (86.0000 up, 84.0000 down)
Absolute magnetization: 2.1989 μB (∫|ρ↑−ρ↓|, with the PAW one-centre terms)
E sigma→0 (E₀):  -76529.261814 eV

Our DFT code, spin-polarised r²SCAN+U with U in eV of Cu 3.61, polymorph S8, seeded moments: free atoms (some lines and columns)
Crystal: 20 atoms, lattice volume = 607.554 Å³
Starting moments: Σ|m| = 2.8 μB on 6 of 20 sites
SCF iter   1: F=-69526.264902 eV  dr2=7.19e3  M=0.571 μB ∫|m|=0.596 μB
SCF iter   2: F=-75486.495844 eV  dr2=1.09e3  M=0.101 μB ∫|m|=0.213 μB
SCF iter  17: F=-76528.544487 eV  dr2=1.08e0  M=-0.812 μB ∫|m|=0.850 μB
SCF iter  33: F=-76529.277142 eV  dr2=7.09e-6  M=-2.000 μB ∫|m|=2.229 μB
SCF converged after 33 iterations
Magnetization: -2.0000 μB (84.0000 up, 86.0000 down)
Absolute magnetization: 2.1992 μB (∫|ρ↑−ρ↓|, with the PAW one-centre terms)
E sigma→0 (E₀):  -76529.277142 eV

Our DFT code, spin-polarised r²SCAN+U with U in eV of Cu 3.61, polymorph S8, seeded moments: nominal charges (some lines and columns)
Crystal: 20 atoms, lattice volume = 607.554 Å³
Starting moments: Σ|m| = 2.7 μB on 6 of 20 sites
SCF iter   1: dr2=7.19e3  M=0.561 μB ∫|m|=0.586 μB
SCF iter   2: dr2=1.18e3  M=0.232 μB ∫|m|=0.312 μB
SCF iter  10: F=-76529.040787 eV  dr2=3.31e-1  M=2.000 μB ∫|m|=2.142 μB
SCF iter  19: F=-76529.277140 eV  dr2=1.37e-5  M=2.000 μB ∫|m|=2.229 μB
SCF converged after 19 iterations
Magnetization: 2.0000 μB (86.0000 up, 84.0000 down)
Absolute magnetization: 2.1990 μB (∫|ρ↑−ρ↓|, with the PAW one-centre terms)
E sigma→0 (E₀):  -76529.277140 eV

Our DFT code, spin-polarised r²SCAN+U with U in eV of Cu 3.61, polymorph S8, seeded moments: last state (some lines and columns)
Crystal: 20 atoms, lattice volume = 607.554 Å³
Starting moments: Σ|m| = 1.59 μB on 6 of 20 sites
SCF iter   1: dr2=7.20e3  M=0.391 μB ∫|m|=0.409 μB
SCF iter   2: dr2=5.60e4  M=0.004 μB ∫|m|=0.084 μB
SCF iter  10: F=-76529.230447 eV  dr2=1.15e-1  M=2.000 μB ∫|m|=2.230 μB
SCF iter  18: F=-76529.277144 eV  dr2=4.95e-6  M=2.000 μB ∫|m|=2.229 μB
SCF converged after 18 iterations
Magnetization: 2.0000 μB (86.0000 up, 84.0000 down)
Absolute magnetization: 2.1991 μB (∫|ρ↑−ρ↓|, with the PAW one-centre terms)
E sigma→0 (E₀):  -76529.277144 eV

Our DFT code, spin-polarised r²SCAN+U with U in eV of Cu 3.61, polymorph S9, seeded moments: free atoms (some lines and columns)
Crystal: 20 atoms, lattice volume = 606.397 Å³
Starting moments: Σ|m| = 2.8 μB on 6 of 20 sites
SCF iter   1: F=-69407.959356 eV  dr2=7.31e3  M=0.419 μB ∫|m|=0.464 μB
SCF iter   2: F=-21039.595100 eV  dr2=5.73e4  M=0.000 μB ∫|m|=0.095 μB
SCF iter  11: F=-76529.056736 eV  dr2=1.66e-1  M=1.695 μB ∫|m|=1.816 μB
SCF iter  21: F=-76529.261905 eV  dr2=1.86e-5  M=2.000 μB ∫|m|=2.229 μB
SCF converged after 21 iterations
Magnetization: 2.0000 μB (86.0000 up, 84.0000 down)
Absolute magnetization: 2.1991 μB (∫|ρ↑−ρ↓|, with the PAW one-centre terms)
E sigma→0 (E₀):  -76529.261905 eV

Our DFT code, spin-polarised r²SCAN+U with U in eV of Cu 3.61, polymorph S9, seeded moments: nominal charges (some lines and columns)
Crystal: 20 atoms, lattice volume = 606.397 Å³
Starting moments: Σ|m| = 2.7 μB on 6 of 20 sites
SCF iter   1: dr2=7.31e3  M=0.410 μB ∫|m|=0.456 μB
SCF iter   2: dr2=5.73e4  M=0.008 μB ∫|m|=0.073 μB
SCF iter  10: F=-76529.087370 eV  dr2=1.91e-1  M=2.000 μB ∫|m|=2.200 μB
SCF iter  18: F=-76529.261909 eV  dr2=7.72e-6  M=2.000 μB ∫|m|=2.229 μB
SCF converged after 18 iterations
Magnetization: 2.0000 μB (86.0000 up, 84.0000 down)
Absolute magnetization: 2.1993 μB (∫|ρ↑−ρ↓|, with the PAW one-centre terms)
E sigma→0 (E₀):  -76529.261909 eV

Our DFT code, spin-polarised r²SCAN+U with U in eV of Cu 3.61, polymorph S9, seeded moments: last state (some lines and columns)
Crystal: 20 atoms, lattice volume = 606.397 Å³
Starting moments: Σ|m| = 1.59 μB on 6 of 20 sites
SCF iter   1: dr2=7.34e3  M=0.296 μB ∫|m|=0.323 μB
SCF iter   2: dr2=5.71e4  M=-0.003 μB ∫|m|=0.067 μB
SCF iter  10: F=-76529.222072 eV  dr2=5.29e-2  M=2.000 μB ∫|m|=2.196 μB
SCF iter  19: F=-76529.261910 eV  dr2=8.89e-7  M=2.000 μB ∫|m|=2.228 μB
SCF converged after 19 iterations
Magnetization: 2.0000 μB (86.0000 up, 84.0000 down)
Absolute magnetization: 2.1988 μB (∫|ρ↑−ρ↓|, with the PAW one-centre terms)
E sigma→0 (E₀):  -76529.261910 eV
